# Tests for magnetic moments: Dy3Au4F13

The nominal charges in Dy3Au4F13 are Dy +3, Au +1 and F -1.

Our DFT code, spin-polarised r²SCAN+U with U in eV of Dy 2.59 (matched to HSE06), polymorph S2, seeded moments: free atoms (some lines and columns)
Crystal: 40 atoms, lattice volume = 535.619 Å³
Starting moments: Σ|m| = 30 μB on 6 of 40 sites
SCF iter   1: F=-184343.589252 eV  dr2=6.00e3  M=4.592 μB ∫|m|=4.828 μB
SCF iter   2: F=-165996.869052 eV  dr2=2.43e4  M=0.660 μB ∫|m|=1.626 μB
SCF iter  39: F=-190069.218555 eV  dr2=3.90e1  M=30.000 μB ∫|m|=30.192 μB
SCF iter  76: F=-190109.273498 eV  dr2=8.30e-7  M=30.000 μB ∫|m|=30.290 μB
SCF converged after 76 iterations
Magnetization: 30.0002 μB (242.0001 up, 211.9999 down)
Absolute magnetization: 30.2727 μB (∫|ρ↑−ρ↓|, with the PAW one-centre terms)
E sigma→0 (E₀):  -190109.273471 eV

Our DFT code, spin-polarised r²SCAN+U with U in eV of Dy 2.72 (matched to HSE06), polymorph S3, seeded moments: last state (some lines and columns)
Crystal: 40 atoms, lattice volume = 536.077 Å³
Starting moments: Σ|m| = 29.52 μB on 6 of 40 sites
SCF iter   1: dr2=6.00e3  M=3.680 μB ∫|m|=4.143 μB
SCF iter   2: dr2=5.82e3  M=31.984 μB ∫|m|=33.375 μB
SCF iter  24: F=-190093.328552 eV  dr2=1.65e1  M=31.021 μB ∫|m|=31.208 μB
SCF iter  47: F=-190110.271078 eV  dr2=3.83e-6  M=30.000 μB ∫|m|=30.238 μB
SCF converged after 47 iterations
Magnetization: 30.0000 μB (242.0000 up, 212.0000 down)
Absolute magnetization: 30.2213 μB (∫|ρ↑−ρ↓|, with the PAW one-centre terms)
E sigma→0 (E₀):  -190110.271078 eV
